# Powder patterns and thermal motion: Mg5Zn4O2F14, polymorph S87

DFT here is VASP in r²SCAN+rVV10.

The nominal charges in Mg5Zn4O2F14 are Mg +2, Zn +2, O -2 and F -1.

Conventional cell of polymorph S87 at 300 K, from DFT's static cell and the learned potential's expansion by zero-point and thermal motion together
| Space group | a (Å) | b | c | α (°) | β | γ |
| --- | --- | --- | --- | --- | --- | --- |
| Cm | 38.691 | 3.100 | 9.433 | 90.0 | 90.0 | 90.0 |

Its highest X-ray peaks from 2θ = 3.1° to 70°, simulated for a wavelength of 1.5406 Å and lines 0.12° wide, each given by the reflection that adds the most at its top, and how far the learned potential's own cell would shift that
| h k l | d (Å) | 2θ (°) | Peak's height (highest = 100) | Shift in 2θ (°) |
| --- | --- | --- | --- | --- |
| 2 0 0 | 19.346 | 4.56 | 100 | 0.00 |
| 8 0 −2 | 3.377 | 26.37 | 9 | −0.05 |
| 10 0 2 | 2.991 | 29.85 | 14 | −0.04 |
| 1 1 2 | 2.585 | 34.68 | 17 | −0.10 |
| 9 1 2 | 2.219 | 40.63 | 8 | −0.09 |
| 9 1 4 | 1.720 | 53.22 | 9 | −0.15 |

Mean square displacements in S87 at 300 K, in the learned potential (Å²)
| O | F | Mg | Zn |
| --- | --- | --- | --- |
| 0.0071 | 0.0095 | 0.0065 | 0.0077 |

Limits and warnings
Texture, absorption, anomalous scattering and diffuse scattering are left out.
With the force constants interpolated between the supercell's own wave vectors, S87 has imaginary modes down to 0.40i THz, which are left out of any sum that meets them. At q = (13/24, 1/24, −1/4) in the conventional cell's reciprocal axes, interpolation gives 0.40i THz, and a supercell that holds that wave vector gives 0.94 THz. So that mode is an artefact of the interpolation. False softness tends to overstate the atoms' thermal motion, and makes other values that hang on the lowest modes less sure.
For Zn in S87 45% of the rms force isn't harmonic at 600 K, so that element's motion is rough from there.
No separate long-range electric term is added to the phonons, so the splitting of longitudinal from transverse optical modes is missing at Γ and rough near it.
